# A shear to the peak of the stress for F1-1: Ba3Sr2PbSe6O18

Its self-consistent runs, the preliminary ones and those for corrections included. Energies and band edges depend on the cutoff and k-points, and different programs and functionals share no zero. A gap that is reported also takes in k-points off these meshes
| Program | Functional | Cutoff (eV) | Cell | Å³/atom | k-points | Energy (eV) | Band edges on its mesh (eV) | Pressure (GPa) | Largest force (eV/Å) |
| --- | --- | --- | --- | --- | --- | --- | --- | --- | --- |
| Our DFT code | r2scan+rvv10 | 500 | Ba6Sr4Pb2Se12O36 | 16.125 | 7 | −160025.19059 | 6.6210 10.7698 | 0.000 | 0.0001 |
| Our DFT code | r2scan+rvv10 | 500 | Ba6Sr4Pb2Se12O36 | 16.125 | 26 | −160025.19065 | 6.6228 10.7803 | −0.000 | 0.0002 |
| Our DFT code | r2scan+rvv10 | 500 | Ba6Sr4Pb2Se12O36 | 16.125 | 14 | −160025.17632 | 6.6174 10.7636 | 0.087 | 0.0020 |
| Our DFT code | r2scan+rvv10 | 500 | Ba6Sr4Pb2Se12O36 | 16.287 | 14 | −160025.15868 | 6.4969 10.6616 | −0.443 | 0.0007 |
| Our DFT code | r2scan+rvv10 | 500 | Ba6Sr4Pb2Se12O36 | 16.287 | 14 | −160025.14298 | 6.4928 10.6588 | −0.561 | 0.0012 |
| Our DFT code | r2scan+rvv10 | 500 | Ba6Sr4Pb2Se12O36 | 16.287 | 14 | −160025.15669 | 6.4901 10.6623 | −0.488 | 0.0017 |
| Our DFT code | r2scan+rvv10 | 500 | Ba6Sr4Pb2Se12O36 | 16.125 | 14 | −160025.16408 | 6.6177 10.7718 | 0.068 | 0.0014 |
| Our DFT code | r2scan+rvv10 | 500 | Ba6Sr4Pb2Se12O36 | 16.125 | 14 | −160025.16813 | 6.6092 10.7622 | 0.035 | 0.0012 |
| Our DFT code | r2scan+rvv10 | 500 | Ba6Sr4Pb2Se12O36 | 16.152 | 14 | −160025.17744 | 6.5976 10.7473 | −0.003 | 0.0008 |
| Our DFT code | r2scan+rvv10 | 500 | Ba6Sr4Pb2Se12O36 | 16.151 | 14 | −160025.17746 | 6.5980 10.7476 | −0.001 | 0.0013 |
| Our DFT code | r2scan+rvv10 | 500 | Ba6Sr4Pb2Se12O36 | 16.228 | 14 | −160024.98730 | 6.5267 10.6937 | 0.034 | 0.0009 |
| Our DFT code | r2scan+rvv10 | 500 | Ba6Sr4Pb2Se12O36 | 16.238 | 14 | −160024.98729 | 6.5200 10.6878 | −0.003 | 0.0016 |
| Our DFT code | r2scan+rvv10 | 500 | Ba6Sr4Pb2Se12O36 | 16.238 | 14 | −160024.98737 | 6.5206 10.6880 | −0.000 | 0.0009 |
| Our DFT code | r2scan+rvv10 | 500 | Ba6Sr4Pb2Se12O36 | 16.353 | 14 | −160024.42574 | 6.4232 10.5816 | 0.061 | 0.0015 |
| Our DFT code | r2scan+rvv10 | 500 | Ba6Sr4Pb2Se12O36 | 16.372 | 14 | −160024.42624 | 6.4129 10.5706 | 0.002 | 0.0011 |
| Our DFT code | r2scan+rvv10 | 500 | Ba6Sr4Pb2Se12O36 | 16.505 | 14 | −160023.59102 | 6.3094 10.4616 | 0.045 | 0.0013 |
| Our DFT code | r2scan+rvv10 | 500 | Ba6Sr4Pb2Se12O36 | 16.522 | 14 | −160023.58974 | 6.3030 10.4523 | 0.008 | 0.0009 |
| Our DFT code | r2scan+rvv10 | 500 | Ba6Sr4Pb2Se12O36 | 16.670 | 14 | −160022.57291 | 6.1732 10.2991 | 0.064 | 0.0061 |
| Our DFT code | r2scan+rvv10 | 500 | Ba6Sr4Pb2Se12O36 | 16.708 | 14 | −160022.59964 | 6.1464 10.2457 | 0.046 | 0.0064 |
| Our DFT code | r2scan+rvv10 | 500 | Ba6Sr4Pb2Se12O36 | 16.843 | 14 | −160022.67315 | 6.0766 10.1241 | −0.148 | 0.0043 |
| Our DFT code | r2scan+rvv10 | 500 | Ba6Sr4Pb2Se12O36 | 16.794 | 14 | −160022.67318 | 6.0984 10.1566 | −0.049 | 0.0100 |
| Our DFT code | r2scan+rvv10 | 500 | Ba6Sr4Pb2Se12O36 | 16.770 | 14 | −160022.70612 | 6.1102 10.1830 | −0.001 | 0.0077 |
| Our DFT code | r2scan+rvv10 | 500 | Ba6Sr4Pb2Se12O36 | 16.768 | 14 | −160022.73008 | 6.1105 10.1999 | −0.014 | 0.0065 |
| Our DFT code | r2scan+rvv10 | 500 | Ba6Sr4Pb2Se12O36 | 16.767 | 14 | −160022.72914 | 6.1124 10.1986 | −0.004 | 0.0042 |
| Our DFT code | r2scan+rvv10 | 500 | Ba6Sr4Pb2Se12O36 | 16.447 | 14 | −160024.03647 | 6.3577 10.5106 | 0.002 | 0.0021 |
| Our DFT code | r2scan+rvv10 | 500 | Ba6Sr4Pb2Se12O36 | 16.646 | 14 | −160023.13175 | 6.1628 10.3051 | −0.018 | 0.0070 |
| Our DFT code | r2scan+rvv10 | 500 | Ba6Sr4Pb2Se12O36 | 16.632 | 14 | −160023.12885 | 6.1813 10.3379 | −0.016 | 0.0031 |
| Our DFT code | r2scan+rvv10 | 500 | Ba6Sr4Pb2Se12O36 | 16.584 | 14 | −160023.10377 | 6.2524 10.3967 | 0.089 | 0.0041 |
| Our DFT code | r2scan+rvv10 | 500 | Ba6Sr4Pb2Se12O36 | 16.606 | 14 | −160023.10632 | 6.2343 10.3806 | 0.019 | 0.0079 |
| Our DFT code | r2scan+rvv10 | 500 | Ba6Sr4Pb2Se12O36 | 16.563 | 14 | −160023.35224 | 6.2706 10.4187 | 0.008 | 0.0075 |
| Our DFT code | r2scan+rvv10 | 500 | Ba6Sr4Pb2Se12O36 | 16.688 | 14 | −160022.90299 | 6.1493 10.2373 | 0.095 | 0.0068 |
| Our DFT code | r2scan+rvv10 | 500 | Ba6Sr4Pb2Se12O36 | 16.724 | 14 | −160022.92633 | 6.1297 10.2172 | 0.030 | 0.0103 |
| Our DFT code | r2scan+rvv10 | 500 | Ba6Sr4Pb2Se12O36 | 16.738 | 14 | −160022.92890 | 6.1198 10.2076 | −0.015 | 0.0080 |
